# Thermal conductivity of the lattice: NaZn6Cu6Ag5I24, polymorph S894

The nominal charges in NaZn6Cu6Ag5I24 are Na +1, Zn +2, Cu +1, Ag +1 and I -1.

Thermal conductivity of the lattice of polymorph S894, from three-phonon and isotope scattering in the learned potential (phono3py, relaxation times, with the terms between branches)
| T (K) | Mean over directions (W/(m K)) | Share from coherence between branches |
| --- | --- | --- |
| 100 | 0.976 | 8% |
| 200 | 0.536 | 21% |
| 300 | 0.406 | 31% |
| 600 | 0.283 | 51% |
| 900 | 0.246 | 62% |

At 300 K, in W/(m K)
| Mean | Error bar | Along a | Along b | Along c | Mean with 30 nm grains |
| --- | --- | --- | --- | --- | --- |
| 0.41 | ±0.11 | 0.433 | 0.490 | 0.352 | 0.292 |

Sources of the error bar of S894, added in quadrature
| Source | Arithmetic | Change (W/(m K)) |
| --- | --- | --- |
| Mesh, carried on to an endless one | (0.406 − 0.367)/(∛(112/45) − 1) | 0.110 |
| Range of the constants | 0.340 − 0.367 | −0.027 |

Diffusivity κ/C and effusivity √(κC) of S894, from the mean conductivity and the harmonic heat capacity
| T (K) | κ (W/(m K)) | C (MJ/(m³ K)) | Diffusivity (mm²/s) | Effusivity (W √s/(m² K)) |
| --- | --- | --- | --- | --- |
| 100 | 0.976 | 1.06 | 0.923 | 1020 |
| 300 | 0.406 | 1.24 | 0.327 | 710 |
| 600 | 0.283 | 1.26 | 0.224 | 600 |

The modes of S894 at 300 K, with medians weighted by the heat carried as particles
| Median frequency (THz) | Speed (km/s) | Lifetime (ps) | Mean free path (nm) |
| --- | --- | --- | --- |
| 0.5 | 1.28 | 18 | 23 |

Anharmonicity of S894
| T (K) | Width ÷ frequency, capped at 100%, mean by heat capacity | Heat capacity in overdamped modes | Anharmonic share of the rms force |
| --- | --- | --- | --- |
| 100 | 1.1% | 0.0% | 23% |
| 300 | 3.4% | 0.0% | 37% |
| 600 | 6.9% | 0.0% | 49% |

Limits and warnings
The bar is the mean's alone, and covers the mesh and the range of the third-order constants, but those constants weren't tested against DFT for S894. It doesn't cover the harmonic supercell's size, four-phonon scattering, the shift of frequencies with temperature or defects, which may matter more.
With the force constants interpolated between the supercell's own wave vectors, S894 has imaginary modes down to 0.14i THz, which are left out of any sum that meets them. At q = (−1/24, 1/12, 1/12) in the conventional cell's reciprocal axes, interpolation gives 0.14i THz, and a supercell that holds that wave vector gives 0.12 THz. So that mode is an artefact of the interpolation.
In S894 49% of the rms force at 600 K isn't harmonic, so its values at that temperature and above are rough.
For Cu in S894 50% of the rms force isn't harmonic at 300 K, so that element's motion is rough from there.
No separate long-range electric term is added to the phonons, so the splitting of longitudinal from transverse optical modes is missing at Γ and rough near it.
The values are for a perfect crystal, and assume that the phase survives at each temperature.

Wall time and hardware
The test of anharmonicity, the third-order constants and phono3py's three runs, in the learned potential, for S894 (42 atoms in the cell): 1,128 s on one H100 and 20 CPU cores, both shared with up to five other calculations.


The mesh misses the longest sound waves, which its part of the bar doesn't cover. In other structures that left the conductivity
  too low as a rule, most of all when cold. The Lorentzian lines also overstate the terms between branches, by up to 2% of the
  mean at 300 K in a rough test with damped oscillators, and by more when hot.